# Adsorption by DFT for F2-2: Zn3Ga8Co

Its self-consistent runs, the preliminary ones and those for corrections included. Energies and band edges depend on the cutoff and k-points, and different programs and functionals share no zero. A gap that is reported also takes in k-points off these meshes
| Program | Functional | Cutoff (eV) | Cell | Å³/atom | k-points | Energy (eV) | Band edges on its mesh (eV) | Pressure (GPa) | Largest force (eV/Å) |
| --- | --- | --- | --- | --- | --- | --- | --- | --- | --- |
| Our DFT code | r2scan+rvv10 | 500 | Co2Zn6Ga16 | 16.311 | 18 | −90835.37858 |  | −0.127 | 0.0658 |
| Our DFT code | r2scan+rvv10 | 500 | Co2Zn6Ga16 | 16.287 | 56 | −90835.39128 |  | −0.002 | 0.0023 |
| Our DFT code | r2scan+rvv10 | 500 | Co2Zn6Ga16 | 16.287 | 127 | −90835.39711 |  | 0.003 | 0.0376 |
| Our DFT code | r2scan+rvv10 | 500 | Zn6Ga16Co2 | 34.380 | 20 | −90831.25674 |  | −0.275 | 0.2406 |
| Our DFT code | r2scan+rvv10 | 500 | Zn6Ga16Co2 | 34.380 | 20 | −90831.29965 |  | −0.161 | 0.3587 |
| Our DFT code | r2scan+rvv10 | 500 | Zn6Ga16Co2O1 | 33.005 | 7 | −91399.40347 |  | −0.418 | 0.4854 |
| Our DFT code | r2scan+rvv10 | 500 | Zn6Ga16Co2 | 34.380 | 7 | −90831.24627 |  | −0.263 | 0.2720 |
| Our DFT code | r2scan+rvv10 | 500 | Zn6Ga16Co2O1 | 33.005 | 7 | −91399.34367 |  | −0.473 | 0.4628 |
| Our DFT code | r2scan+rvv10 | 500 | Zn6Ga16Co2 | 34.380 | 7 | −90831.26507 |  | −0.143 | 0.4216 |
| Our DFT code | r2scan+rvv10 | 500 | Zn6Ga16Co2O1 | 33.005 | 7 | −91399.25188 |  | −0.782 | 0.4580 |
| Our DFT code | r2scan+rvv10 | 500 | Zn6Ga16Co2O1 | 33.005 | 7 | −91399.25886 |  | 0.180 | 0.4546 |
| Our DFT code | r2scan+rvv10 | 500 | Zn6Ga16Co2O1 | 33.005 | 7 | −91399.04700 |  | −0.550 | 0.3334 |
| Our DFT code | r2scan+rvv10 | 500 | Zn6Ga16Co2O1 | 33.005 | 7 | −91399.17833 |  | 0.143 | 0.3617 |
| Our DFT code | r2scan+rvv10 | 500 | Zn6Ga16Co2O1 | 33.005 | 11 | −91399.46019 |  | −0.351 | 0.4248 |
| Our DFT code | r2scan+rvv10 | 500 | Zn6Ga16Co2 | 34.380 | 11 | −90831.30801 |  | −0.276 | 0.2765 |
| Our DFT code | r2scan+rvv10 | 500 | Zn6Ga16Co2O1 | 33.005 | 11 | −91399.41575 |  | −0.302 | 0.2464 |
| Our DFT code | r2scan+rvv10 | 500 | Zn6Ga16Co2 | 34.380 | 11 | −90831.33108 |  | −0.160 | 0.3268 |
| Our DFT code | r2scan+rvv10 | 500 | Zn6Ga16Co2O1 | 33.005 | 11 | −91399.30465 |  | −0.583 | 0.4920 |
| Our DFT code | r2scan+rvv10 | 500 | Zn6Ga16Co2O1 | 33.005 | 25 | −91399.45614 |  | −0.368 | 0.4121 |
| Our DFT code | r2scan+rvv10 | 500 | Zn6Ga16Co2 | 34.380 | 25 | −90831.28724 |  | −0.277 | 0.2492 |
| Our DFT code | r2scan+rvv10 | 500 | Zn6Ga16Co2 | 34.380 | 11 | −90831.26947 |  | −0.236 | 0.4280 |
| Our DFT code | r2scan+rvv10 | 500 | Zn6Ga16Co2O1H1 | 31.735 | 7 | −91416.00544 |  | −0.390 | 0.3992 |
| Our DFT code | r2scan+rvv10 | 500 | Zn6Ga16Co2O1H1 | 31.735 | 7 | −91415.80480 |  | −0.654 | 0.4166 |
| Our DFT code | r2scan+rvv10 | 500 | Zn6Ga16Co2O1H1 | 31.735 | 7 | −91415.39287 |  | −0.062 | 0.3898 |
| Our DFT code | r2scan+rvv10 | 500 | Zn6Ga16Co2O1H1 | 31.735 | 7 | −91415.90048 |  | −0.239 | 0.3881 |
| Our DFT code | r2scan+rvv10 | 500 | Zn6Ga16Co2O1H1 | 31.735 | 7 | −91415.76829 |  | −0.690 | 0.3518 |
| Our DFT code | r2scan+rvv10 | 500 | Zn6Ga16Co2O1H1 | 31.735 | 11 | −91416.06712 |  | −0.334 | 0.2612 |
| Our DFT code | r2scan+rvv10 | 500 | Zn6Ga16Co2O1H1 | 31.735 | 11 | −91416.02539 |  | −0.241 | 0.2319 |
| Our DFT code | r2scan+rvv10 | 500 | Zn6Ga16Co2O1H1 | 31.735 | 11 | −91415.80631 |  | −0.587 | 0.5179 |
| Our DFT code | r2scan+rvv10 | 500 | Zn6Ga16Co2O1H1 | 31.735 | 11 | −91415.44773 |  | −0.030 | 0.4354 |
| Our DFT code | r2scan+rvv10 | 500 | Zn6Ga16Co2O1H1 | 31.735 | 25 | −91416.06108 |  | −0.349 | 0.2772 |
| Our DFT code | r2scan+rvv10 | 500 | Zn6Ga16Co2 | 34.380 | 25 | −90831.31207 |  | −0.160 | 0.3428 |
| Our DFT code | r2scan+rvv10 | 500 | Zn6Ga16Co2O1H1 | 31.735 | 25 | −91416.00770 |  | −0.237 | 0.2429 |
| Our DFT code | r2scan+rvv10 | 500 | Zn6Ga16Co2 | 34.380 | 11 | −90831.25947 |  | −0.119 | 0.3064 |
| Our DFT code | r2scan+rvv10 | 500 | O1H2 | 650.000 | 1 | −599.93122 | −7.5152 −0.2824 | −0.000 | 0.0027 |
| Our DFT code | r2scan+rvv10 | 500 | H2 | 975.000 | 1 | −31.80139 | −10.7587 0.1264 | 0.000 | 0.0089 |

Further known sources of error: the slab's atoms that were held still.
